# The linear electro-optic effect: K2TlAgHg2Sb6O18, polymorph F1

The nominal charges in K2TlAgHg2Sb6O18 are K +1, Tl +1, Ag +1, Hg +1, Sb +5 and O -2.

## Ordering F1-1 (P1)

It stands for 70% of the polymorph at 300 K. Its modes are its own, so what follows isn't averaged with other orderings.

The modes are from r²SCAN+rVV10, and the response to a field from r²SCAN, in our DFT code.

A field changes the inverse of ε∞ by r times the field, which is the linear electro-optic effect. In a field too fast for the crystal to change its shape, r has two parts. The electrons' is −4d/n⁴ along a principal axis, from the second-harmonic tensor d that was calculated with the piezoelectricity. In pm/V, with the light's pairs xx, yy, zz, yz, xz and xy as rows and the field along x, y and z as columns, it is:

```
-0.471  -0.424   0.206
-0.146  -0.015   0.039
-0.252   0.269   0.172
-0.039   0.041   0.280
 0.210  -0.040  -0.260
-0.424  -0.156  -0.052
```

The ions' part comes from modes that both carry a dipole p and have a Raman tensor R. A field E moves the mode by p·E/ω², which changes ε∞ by 4πR/V times that. The dipoles and tensors are those calculated for the infrared and Raman spectra. Each mode gives the following to r₁₁, the largest entry of the whole, and to its own largest entry, in pm/V:

| cm⁻¹ | Symmetry | Size of p (e/√amu) | Size of R (Å²/√amu) | To r₁₁ | Its largest |
| --- | --- | --- | --- | --- | --- |
| 24.2 | A | 0.1867 | 1.187 | -2.7268 | 2.8526 |
| 29.8 | A | 0.2281 | 0.725 | -0.8491 | 1.3506 |
| 32.7 | A | 0.2090 | 0.710 | 0.3879 | 0.9552 |
| 34.2 | A | 0.1559 | 0.975 | -1.5868 | 1.5868 |
| 38.0 | A | 0.1430 | 0.340 | -0.0477 | 0.2647 |
| 39.2 | A | 0.1587 | 0.731 | -0.0467 | 0.6113 |
| 39.5 | A | 0.1770 | 0.622 | 0.0392 | 1.0785 |
| 41.6 | A | 0.1760 | 0.831 | 0.1720 | 0.7875 |
| 45.5 | A | 0.2008 | 0.302 | 0.1266 | 0.3959 |
| 48.2 | A | 0.2178 | 0.539 | -0.1044 | 0.4344 |
| 48.3 | A | 0.2055 | 0.906 | -0.4061 | 0.8574 |
| 51.0 | A | 0.2007 | 0.388 | -0.2007 | 0.2225 |
| 54.2 | A | 0.1473 | 1.094 | -0.5310 | 0.5310 |
| 59.1 | A | 0.1414 | 1.096 | -0.1286 | 0.4693 |
| 61.5 | A | 0.2558 | 0.628 | 0.0172 | 0.5045 |
| 67.3 | A | 0.2277 | 0.334 | -0.0140 | 0.2607 |
| 67.7 | A | 0.0518 | 0.557 | -0.0328 | 0.0593 |
| 76.1 | A | 0.0589 | 0.622 | -0.0052 | 0.0832 |
| 78.0 | A | 0.0403 | 0.219 | -0.0010 | 0.0147 |
| 80.8 | A | 0.1831 | 0.787 | 0.0068 | 0.2522 |
| 83.6 | A | 0.1374 | 0.673 | -0.0670 | 0.1850 |
| 85.5 | A | 0.1543 | 0.912 | -0.0557 | 0.3337 |
| 92.6 | A | 0.0513 | 0.459 | 0.0003 | 0.0335 |
| 96.3 | A | 0.1166 | 0.718 | 0.0007 | 0.0910 |
| 99.0 | A | 0.0739 | 0.513 | 0.0228 | 0.0244 |
| 101.6 | A | 0.0395 | 0.486 | 0.0090 | 0.0138 |
| 105.4 | A | 0.0111 | 0.667 | 0.0012 | 0.0062 |
| 110.3 | A | 0.1692 | 0.268 | -0.0007 | 0.0506 |
| 115.1 | A | 0.0953 | 0.499 | 0.0252 | 0.0332 |
| 117.8 | A | 0.1598 | 1.021 | 0.1115 | 0.1299 |
| 123.9 | A | 0.0954 | 0.116 | 0.0001 | 0.0114 |
| 127.0 | A | 0.1243 | 0.632 | -0.0344 | 0.0579 |
| 129.2 | A | 0.0748 | 0.621 | -0.0098 | 0.0406 |
| 129.6 | A | 0.1881 | 0.520 | -0.0421 | 0.0595 |
| 136.9 | A | 0.0897 | 0.654 | -0.0292 | 0.0292 |
| 138.2 | A | 0.0254 | 0.627 | 0.0060 | 0.0092 |
| 140.3 | A | 0.0320 | 0.574 | 0.0072 | 0.0095 |
| 142.4 | A | 0.0618 | 0.518 | 0.0001 | 0.0135 |
| 143.3 | A | 0.0860 | 0.283 | 0.0033 | 0.0178 |
| 144.0 | A | 0.0542 | 0.787 | -0.0009 | 0.0193 |
| 148.2 | A | 0.0636 | 0.958 | -0.0016 | 0.0315 |
| 149.9 | A | 0.0608 | 3.185 | 0.0607 | 0.0700 |
| 153.5 | A | 0.0323 | 0.476 | 0.0014 | 0.0045 |
| 159.9 | A | 0.0138 | 0.325 | -0.0005 | 0.0024 |
| 160.4 | A | 0.0382 | 0.824 | -0.0140 | 0.0140 |
| 164.6 | A | 0.0841 | 0.289 | -0.0031 | 0.0066 |
| 169.4 | A | 0.0274 | 0.609 | 0.0064 | 0.0064 |
| 171.4 | A | 0.1644 | 0.656 | -0.0009 | 0.0603 |
| 173.6 | A | 0.0114 | 1.223 | 0.0028 | 0.0083 |
| 176.5 | A | 0.0852 | 0.152 | -0.0001 | 0.0056 |
| 183.0 | A | 0.0567 | 0.281 | 0.0001 | 0.0057 |
| 183.7 | A | 0.0890 | 0.576 | -0.0070 | 0.0189 |
| 184.7 | A | 0.1388 | 0.672 | -0.0057 | 0.0256 |
| 187.1 | A | 0.1605 | 0.487 | -0.0063 | 0.0231 |
| 188.3 | A | 0.1288 | 0.206 | -0.0017 | 0.0103 |
| 190.8 | A | 0.1367 | 0.539 | 0.0138 | 0.0251 |
| 192.2 | A | 0.1209 | 0.725 | 0.0102 | 0.0277 |
| 194.1 | A | 0.1063 | 0.586 | 0.0001 | 0.0229 |
| 197.5 | A | 0.3593 | 0.565 | 0.0554 | 0.0773 |
| 198.5 | A | 0.0376 | 0.219 | 0.0017 | 0.0018 |
| 200.7 | A | 0.2544 | 0.566 | 0.0051 | 0.0340 |
| 206.9 | A | 0.3371 | 0.495 | -0.0011 | 0.0253 |
| 209.3 | A | 0.5627 | 0.569 | 0.0163 | 0.0920 |
| 212.8 | A | 0.4978 | 0.886 | -0.0634 | 0.0803 |
| 214.0 | A | 0.2401 | 1.069 | -0.0657 | 0.0657 |
| 215.6 | A | 0.1082 | 0.480 | -0.0050 | 0.0097 |
| 216.2 | A | 0.5120 | 0.592 | 0.0006 | 0.0688 |
| 220.2 | A | 1.0429 | 0.316 | 0.0022 | 0.0811 |
| 222.9 | A | 0.9907 | 0.507 | -0.0878 | 0.1256 |
| 223.6 | A | 0.6776 | 0.423 | -0.0062 | 0.0499 |
| 229.2 | A | 0.8625 | 0.550 | -0.0007 | 0.1233 |
| 233.3 | A | 1.0424 | 0.585 | -0.0826 | 0.1054 |
| 238.0 | A | 0.5421 | 0.661 | -0.0752 | 0.0752 |
| 241.2 | A | 0.7185 | 1.306 | -0.1199 | 0.2842 |
| 242.4 | A | 0.2395 | 0.884 | -0.0099 | 0.0555 |
| 245.4 | A | 0.4007 | 0.678 | -0.0053 | 0.0531 |
| 248.7 | A | 0.2709 | 1.093 | -0.0421 | 0.0592 |
| 252.5 | A | 0.2362 | 0.376 | 0.0071 | 0.0163 |
| 253.0 | A | 0.1430 | 1.246 | 0.0038 | 0.0311 |
| 254.3 | A | 0.2580 | 0.934 | -0.0116 | 0.0502 |
| 264.1 | A | 0.1161 | 0.714 | -0.0020 | 0.0165 |
| 267.4 | A | 0.1230 | 2.136 | 0.0272 | 0.0305 |
| 269.0 | A | 0.2441 | 2.172 | 0.1020 | 0.1020 |
| 271.3 | A | 0.0484 | 0.669 | -0.0003 | 0.0037 |
| 274.1 | A | 0.3002 | 1.846 | 0.0813 | 0.0813 |
| 275.9 | A | 0.1700 | 2.092 | 0.0130 | 0.0493 |
| 279.0 | A | 0.3841 | 2.223 | 0.0044 | 0.0982 |
| 281.0 | A | 0.1400 | 1.686 | 0.0081 | 0.0298 |
| 283.7 | A | 0.3002 | 1.113 | 0.0007 | 0.0851 |
| 285.7 | A | 0.2346 | 1.934 | -0.0012 | 0.0398 |
| 286.5 | A | 0.3336 | 1.523 | 0.0726 | 0.0726 |
| 288.9 | A | 0.4702 | 0.848 | -0.0439 | 0.0507 |
| 295.7 | A | 0.1993 | 1.047 | -0.0108 | 0.0283 |
| 300.7 | A | 0.1879 | 1.424 | 0.0042 | 0.0296 |
| 305.5 | A | 0.0840 | 0.725 | -0.0039 | 0.0060 |
| 310.2 | A | 0.1026 | 0.822 | 0.0009 | 0.0091 |
| 310.7 | A | 0.2270 | 0.614 | -0.0006 | 0.0206 |
| 317.6 | A | 0.0483 | 0.543 | -0.0008 | 0.0034 |
| 324.3 | A | 0.2127 | 1.134 | 0.0012 | 0.0259 |
| 329.7 | A | 0.2031 | 0.873 | 0.0113 | 0.0193 |
| 333.7 | A | 0.1964 | 0.995 | 0.0088 | 0.0249 |
| 335.1 | A | 0.5298 | 0.819 | -0.0541 | 0.0541 |
| 344.0 | A | 0.7868 | 1.700 | -0.0939 | 0.1239 |
| 347.3 | A | 0.3083 | 1.846 | 0.0116 | 0.0524 |
| 351.2 | A | 0.3199 | 1.509 | -0.0125 | 0.0429 |
| 353.1 | A | 0.3196 | 0.975 | -0.0188 | 0.0289 |
| 355.4 | A | 0.7796 | 0.641 | -0.0045 | 0.0715 |
| 382.6 | A | 1.0912 | 1.058 | -0.1070 | 0.1070 |
| 388.9 | A | 0.5085 | 0.909 | -0.0265 | 0.0275 |
| 394.5 | A | 0.7258 | 0.988 | -0.0088 | 0.0349 |
| 396.8 | A | 0.8207 | 0.743 | 0.0108 | 0.0442 |
| 397.5 | A | 0.8669 | 0.957 | -0.0096 | 0.0502 |
| 400.4 | A | 1.3659 | 1.895 | -0.0163 | 0.1510 |
| 403.3 | A | 0.7944 | 0.616 | 0.0041 | 0.0398 |
| 406.3 | A | 0.8120 | 1.193 | -0.0020 | 0.0369 |
| 409.0 | A | 0.1156 | 1.692 | -0.0065 | 0.0121 |
| 410.2 | A | 1.2792 | 0.945 | -0.0364 | 0.1078 |
| 412.0 | A | 0.7108 | 2.410 | 0.0741 | 0.0926 |
| 414.4 | A | 1.1944 | 1.016 | -0.0677 | 0.0677 |
| 417.7 | A | 1.4408 | 1.323 | 0.1272 | 0.1532 |
| 418.7 | A | 1.3545 | 0.539 | 0.0002 | 0.0408 |
| 419.5 | A | 0.6142 | 1.587 | -0.0026 | 0.0562 |
| 421.4 | A | 1.3563 | 0.696 | -0.0009 | 0.0652 |
| 425.5 | A | 0.7259 | 0.330 | 0.0003 | 0.0151 |
| 430.1 | A | 0.3795 | 0.901 | 0.0115 | 0.0202 |
| 431.8 | A | 0.5878 | 2.756 | -0.0549 | 0.0720 |
| 436.8 | A | 0.3225 | 1.603 | 0.0230 | 0.0230 |
| 439.4 | A | 0.2366 | 1.361 | -0.0002 | 0.0218 |
| 444.2 | A | 0.2801 | 0.480 | 0.0020 | 0.0060 |
| 447.1 | A | 0.1120 | 1.531 | -0.0018 | 0.0121 |
| 451.6 | A | 0.2303 | 0.741 | 0.0020 | 0.0104 |
| 461.3 | A | 0.3465 | 2.492 | -0.0170 | 0.0446 |
| 466.0 | A | 0.2298 | 0.563 | 0.0011 | 0.0065 |
| 478.4 | A | 0.1508 | 1.472 | -0.0008 | 0.0099 |
| 481.9 | A | 0.2148 | 1.739 | 0.0256 | 0.0256 |
| 485.6 | A | 0.1278 | 0.728 | 0.0007 | 0.0043 |
| 487.6 | A | 0.2174 | 0.704 | 0.0019 | 0.0058 |
| 489.3 | A | 0.1277 | 1.392 | 0.0006 | 0.0109 |
| 493.2 | A | 0.2449 | 2.787 | -0.0100 | 0.0519 |
| 495.8 | A | 0.0897 | 1.183 | -0.0023 | 0.0051 |
| 502.0 | A | 0.0345 | 10.680 | -0.0069 | 0.0144 |
| 567.7 | A | 0.5000 | 0.605 | 0.0067 | 0.0088 |
| 575.2 | A | 0.2819 | 0.533 | 0.0011 | 0.0031 |
| 583.7 | A | 0.0656 | 0.409 | 0.0005 | 0.0009 |
| 588.7 | A | 0.1628 | 0.492 | 0.0001 | 0.0025 |
| 591.6 | A | 0.1080 | 0.337 | -0.0003 | 0.0007 |
| 613.1 | A | 0.1282 | 0.626 | 0.0000 | 0.0025 |
| 622.5 | A | 0.2188 | 0.417 | 0.0008 | 0.0017 |
| 634.8 | A | 0.2928 | 0.394 | -0.0002 | 0.0030 |
| 637.4 | A | 0.1415 | 0.592 | 0.0021 | 0.0024 |
| 659.0 | A | 0.2727 | 0.645 | -0.0035 | 0.0035 |
| 666.7 | A | 1.4403 | 0.267 | 0.0081 | 0.0082 |
| 668.2 | A | 0.7812 | 1.045 | 0.0053 | 0.0192 |
| 672.3 | A | 0.9837 | 0.716 | 0.0049 | 0.0148 |
| 676.1 | A | 1.3954 | 0.287 | 0.0003 | 0.0082 |
| 678.8 | A | 1.4900 | 0.427 | -0.0006 | 0.0166 |
| 683.1 | A | 1.5918 | 0.385 | -0.0010 | 0.0163 |
| 686.1 | A | 1.8446 | 0.424 | 0.0039 | 0.0192 |
| 688.8 | A | 0.3419 | 0.570 | 0.0039 | 0.0039 |
| 699.5 | A | 0.6975 | 0.497 | -0.0006 | 0.0089 |
| 700.7 | A | 1.0466 | 0.568 | 0.0160 | 0.0160 |
| 710.9 | A | 0.1534 | 0.208 | 0.0000 | 0.0005 |
| 722.3 | A | 0.6245 | 0.198 | 0.0009 | 0.0032 |
| 731.3 | A | 0.6223 | 0.500 | -0.0007 | 0.0051 |
| 737.3 | A | 0.1932 | 0.338 | 0.0000 | 0.0012 |
| 743.5 | A | 0.1827 | 0.173 | 0.0002 | 0.0005 |
| 775.9 | A | 0.5637 | 1.122 | -0.0009 | 0.0142 |
| 779.1 | A | 0.2047 | 1.199 | -0.0022 | 0.0038 |
| 793.9 | A | 0.1890 | 0.840 | 0.0026 | 0.0026 |
| 800.9 | A | 0.0698 | 1.880 | -0.0018 | 0.0018 |
| 802.4 | A | 0.1085 | 2.113 | -0.0006 | 0.0032 |
| 809.2 | A | 0.2413 | 2.163 | -0.0069 | 0.0071 |
| 812.1 | A | 0.1867 | 1.641 | -0.0006 | 0.0064 |
| 815.5 | A | 0.0999 | 0.984 | 0.0003 | 0.0011 |
| 826.4 | A | 0.1197 | 1.232 | 0.0001 | 0.0019 |
| 832.1 | A | 0.1608 | 1.906 | -0.0006 | 0.0057 |
| 833.9 | A | 0.3077 | 1.221 | -0.0015 | 0.0051 |

Together with the electrons' part, the tensor at zero strain is:

```
-6.842  -1.841   3.304
 0.429  -0.683   0.478
-1.882  -0.571   1.027
-0.579  -0.204   1.776
 2.397  -0.303  -3.285
-3.848   0.257   1.311
```

So r₁₁ is -0.471 from the electrons plus -6.371 from the ions, or -6.842 pm/V. The bound on d gives an error of 0.022, an error of 1.25 Å² in each atom's Raman slopes 0.983, the tests of the frequencies 0.049 and the error of ε∞ 0.072, which is 0.987 in quadrature. A slow field also strains the crystal, which adds a part that isn't included. The light's frequency is taken as zero.

The error bars are numerical, and rounded up. They leave out the functional's own error, which is usually the larger, and all effects of temperature.

## Ordering F1-26 (Cc)

It stands for 29% of the polymorph at 300 K. Its modes are its own, so what follows isn't averaged with other orderings.

The modes are from r²SCAN+rVV10, and the response to a field from r²SCAN, in our DFT code.

A field changes the inverse of ε∞ by r times the field, which is the linear electro-optic effect. In a field too fast for the crystal to change its shape, r has two parts. The electrons' is −4d/n⁴ along a principal axis, from the second-harmonic tensor d that was calculated with the piezoelectricity. In pm/V, with the light's pairs xx, yy, zz, yz, xz and xy as rows and the field along x, y and z as columns, it is:

```
0.257  0.000  0.321
0.041  0.000  0.911
0.155  0.000  0.427
0.000  0.855  0.000
0.307  0.000  0.162
0.000  0.041  0.000
```

The ions' part comes from modes that both carry a dipole p and have a Raman tensor R. A field E moves the mode by p·E/ω², which changes ε∞ by 4πR/V times that. The dipoles and tensors are those calculated for the infrared and Raman spectra. Each mode gives the following to r₄₂, the largest entry of the whole, and to its own largest entry, in pm/V:

| cm⁻¹ | Symmetry | Size of p (e/√amu) | Size of R (Å²/√amu) | To r₄₂ | Its largest |
| --- | --- | --- | --- | --- | --- |
| 20.9 | A′ | 0.1464 | 0.473 | 0.0000 | 1.8288 |
| 21.4 | A″ | 0.2154 | 0.385 | 2.5853 | 2.5853 |
| 29.3 | A″ | 0.0458 | 0.034 | 0.0219 | 0.0219 |
| 30.0 | A′ | 0.3064 | 0.172 | 0.0000 | 0.8815 |
| 31.2 | A′ | 0.0304 | 0.515 | 0.0000 | 0.2349 |
| 31.8 | A″ | 0.0934 | 0.322 | -0.4242 | 0.4242 |
| 35.2 | A′ | 0.3038 | 0.480 | 0.0000 | 1.4818 |
| 38.6 | A″ | 0.0844 | 1.537 | 1.2405 | 1.2405 |
| 43.7 | A′ | 0.0271 | 1.345 | 0.0000 | 0.2221 |
| 48.4 | A″ | 0.1779 | 0.221 | 0.1944 | 0.1944 |
| 49.4 | A′ | 0.2650 | 0.434 | 0.0000 | 0.4592 |
| 52.2 | A″ | 0.0957 | 1.279 | 0.6420 | 0.6420 |
| 56.3 | A′ | 0.1249 | 1.468 | 0.0000 | 0.9256 |
| 57.2 | A′ | 0.1063 | 0.396 | 0.0000 | 0.2002 |
| 59.2 | A′ | 0.2027 | 0.976 | 0.0000 | 0.6814 |
| 59.6 | A″ | 0.1944 | 0.696 | -0.5392 | 0.5392 |
| 62.2 | A″ | 0.0472 | 0.472 | -0.0667 | 0.0667 |
| 62.7 | A′ | 0.0197 | 0.463 | 0.0000 | 0.0277 |
| 66.8 | A′ | 0.3694 | 0.307 | 0.0000 | 0.4160 |
| 75.3 | A″ | 0.2585 | 0.205 | 0.1332 | 0.1332 |
| 83.0 | A″ | 0.0505 | 0.492 | 0.0514 | 0.0514 |
| 89.6 | A″ | 0.0009 | 0.116 | 0.0001 | 0.0002 |
| 90.3 | A″ | 0.0216 | 0.379 | -0.0140 | 0.0140 |
| 94.8 | A′ | 0.1804 | 0.172 | 0.0000 | 0.0568 |
| 99.2 | A′ | 0.0913 | 0.106 | 0.0000 | 0.0152 |
| 103.4 | A′ | 0.0089 | 0.502 | 0.0000 | 0.0057 |
| 104.7 | A″ | 0.1418 | 0.510 | 0.0942 | 0.0942 |
| 111.8 | A″ | 0.0213 | 0.183 | -0.0019 | 0.0042 |
| 114.5 | A′ | 0.1079 | 0.762 | 0.0000 | 0.0947 |
| 119.6 | A″ | 0.1318 | 0.715 | -0.0897 | 0.0897 |
| 121.1 | A″ | 0.0441 | 0.601 | -0.0227 | 0.0227 |
| 126.6 | A″ | 0.0837 | 0.268 | -0.0015 | 0.0208 |
| 128.3 | A′ | 0.1028 | 1.514 | 0.0000 | 0.1272 |
| 130.4 | A′ | 0.1183 | 0.077 | 0.0000 | 0.0064 |
| 135.4 | A′ | 0.1277 | 0.253 | 0.0000 | 0.0252 |
| 136.5 | A′ | 0.0400 | 1.028 | 0.0000 | 0.0249 |
| 136.9 | A″ | 0.1048 | 0.056 | -0.0039 | 0.0039 |
| 141.6 | A′ | 0.0505 | 0.485 | 0.0000 | 0.0191 |
| 144.1 | A″ | 0.0130 | 0.340 | 0.0005 | 0.0031 |
| 146.3 | A″ | 0.0850 | 0.119 | 0.0067 | 0.0067 |
| 146.9 | A′ | 0.0181 | 0.885 | 0.0000 | 0.0089 |
| 154.5 | A″ | 0.0190 | 0.299 | -0.0034 | 0.0034 |
| 157.7 | A′ | 0.0131 | 2.733 | 0.0000 | 0.0249 |
| 158.5 | A″ | 0.0416 | 0.135 | 0.0024 | 0.0024 |
| 160.4 | A″ | 0.0263 | 0.289 | -0.0041 | 0.0041 |
| 164.6 | A″ | 0.0126 | 0.221 | 0.0014 | 0.0014 |
| 166.6 | A″ | 0.0559 | 0.115 | 0.0008 | 0.0034 |
| 166.6 | A′ | 0.0204 | 0.243 | 0.0000 | 0.0032 |
| 170.8 | A′ | 0.0846 | 0.582 | 0.0000 | 0.0248 |
| 178.2 | A′ | 0.1716 | 0.279 | 0.0000 | 0.0157 |
| 180.1 | A″ | 0.1700 | 0.397 | 0.0077 | 0.0299 |
| 183.2 | A′ | 0.0825 | 0.318 | 0.0000 | 0.0095 |
| 185.6 | A′ | 0.2238 | 1.056 | 0.0000 | 0.1012 |
| 187.5 | A″ | 0.2121 | 0.595 | 0.0294 | 0.0439 |
| 190.1 | A″ | 0.0314 | 0.243 | -0.0020 | 0.0024 |
| 192.8 | A′ | 0.2139 | 0.248 | 0.0000 | 0.0164 |
| 193.6 | A″ | 0.0518 | 0.102 | -0.0006 | 0.0020 |
| 194.9 | A′ | 0.1150 | 0.295 | 0.0000 | 0.0096 |
| 197.9 | A′ | 0.1445 | 0.826 | 0.0000 | 0.0371 |
| 200.0 | A″ | 0.1925 | 0.201 | -0.0137 | 0.0137 |
| 200.7 | A′ | 0.3515 | 0.243 | 0.0000 | 0.0285 |
| 206.8 | A″ | 0.3721 | 0.297 | -0.0115 | 0.0366 |
| 209.9 | A′ | 0.1963 | 0.757 | 0.0000 | 0.0367 |
| 210.8 | A″ | 0.3209 | 0.263 | -0.0270 | 0.0270 |
| 212.2 | A′ | 0.8812 | 0.379 | 0.0000 | 0.1096 |
| 214.8 | A″ | 0.4099 | 0.490 | -0.0306 | 0.0564 |
| 219.7 | A″ | 0.1665 | 0.494 | 0.0019 | 0.0253 |
| 224.0 | A′ | 1.2612 | 0.647 | 0.0000 | 0.2732 |
| 224.1 | A″ | 0.4008 | 0.145 | -0.0071 | 0.0155 |
| 229.9 | A″ | 0.3787 | 0.071 | -0.0043 | 0.0060 |
| 230.8 | A′ | 0.8558 | 0.542 | 0.0000 | 0.1152 |
| 232.0 | A″ | 0.6127 | 0.397 | -0.0580 | 0.0580 |
| 236.4 | A′ | 0.5266 | 0.960 | 0.0000 | 0.1391 |
| 237.3 | A″ | 0.9985 | 0.263 | 0.0232 | 0.0652 |
| 243.7 | A′ | 0.4888 | 0.665 | 0.0000 | 0.0695 |
| 246.7 | A′ | 0.4453 | 1.603 | 0.0000 | 0.1672 |
| 251.6 | A′ | 0.6159 | 1.036 | 0.0000 | 0.1667 |
| 254.7 | A′ | 0.2171 | 0.746 | 0.0000 | 0.0438 |
| 257.7 | A″ | 0.1126 | 0.093 | 0.0002 | 0.0023 |
| 259.6 | A′ | 0.0213 | 0.261 | 0.0000 | 0.0011 |
| 261.5 | A′ | 0.1286 | 0.636 | 0.0000 | 0.0157 |
| 264.4 | A″ | 0.3517 | 1.284 | 0.0536 | 0.0784 |
| 266.3 | A″ | 0.2028 | 0.480 | -0.0098 | 0.0177 |
| 271.8 | A″ | 0.0077 | 2.331 | -0.0035 | 0.0035 |
| 273.7 | A′ | 0.2909 | 2.537 | 0.0000 | 0.1227 |
| 275.1 | A″ | 0.0069 | 1.398 | -0.0018 | 0.0018 |
| 275.1 | A′ | 0.4077 | 2.101 | 0.0000 | 0.1798 |
| 280.8 | A″ | 0.1401 | 0.471 | -0.0087 | 0.0087 |
| 283.0 | A″ | 0.1229 | 0.976 | -0.0008 | 0.0223 |
| 285.3 | A″ | 0.2312 | 2.400 | -0.0012 | 0.1017 |
| 288.9 | A′ | 0.4585 | 0.502 | 0.0000 | 0.0325 |
| 290.8 | A′ | 0.5291 | 0.669 | 0.0000 | 0.0627 |
| 295.0 | A′ | 0.1394 | 1.911 | 0.0000 | 0.0566 |
| 302.2 | A″ | 0.0395 | 1.165 | 0.0070 | 0.0070 |
| 302.7 | A′ | 0.3094 | 0.836 | 0.0000 | 0.0255 |
| 303.1 | A″ | 0.0440 | 1.092 | 0.0045 | 0.0062 |
| 314.5 | A″ | 0.2200 | 0.591 | 0.0187 | 0.0187 |
| 315.5 | A″ | 0.1666 | 0.688 | 0.0037 | 0.0167 |
| 321.3 | A′ | 0.2543 | 0.685 | 0.0000 | 0.0222 |
| 327.2 | A″ | 0.0994 | 0.390 | -0.0050 | 0.0050 |
| 336.7 | A″ | 0.2093 | 0.228 | -0.0022 | 0.0058 |
| 338.0 | A″ | 0.6190 | 0.158 | 0.0122 | 0.0122 |
| 338.4 | A′ | 0.7901 | 0.891 | 0.0000 | 0.0799 |
| 340.9 | A′ | 0.1315 | 2.475 | 0.0000 | 0.0457 |
| 349.4 | A′ | 0.3568 | 1.513 | 0.0000 | 0.0776 |
| 350.7 | A′ | 0.0781 | 1.101 | 0.0000 | 0.0097 |
| 354.4 | A′ | 0.6869 | 0.738 | 0.0000 | 0.0522 |
| 384.8 | A′ | 1.1890 | 0.531 | 0.0000 | 0.0466 |
| 391.3 | A′ | 0.8397 | 0.762 | 0.0000 | 0.0624 |
| 391.4 | A′ | 0.6197 | 1.174 | 0.0000 | 0.0868 |
| 398.6 | A″ | 1.3809 | 0.341 | 0.0307 | 0.0307 |
| 398.9 | A′ | 0.3744 | 1.779 | 0.0000 | 0.0484 |
| 399.7 | A′ | 0.4160 | 1.946 | 0.0000 | 0.0833 |
| 400.5 | A″ | 0.4945 | 1.042 | 0.0456 | 0.0456 |
| 405.8 | A″ | 1.1263 | 0.181 | 0.0174 | 0.0174 |
| 410.9 | A′ | 1.1847 | 1.668 | 0.0000 | 0.1813 |
| 412.1 | A″ | 0.8996 | 0.611 | 0.0320 | 0.0349 |
| 413.8 | A″ | 0.3476 | 0.699 | 0.0165 | 0.0165 |
| 415.5 | A″ | 0.5574 | 0.546 | -0.0207 | 0.0207 |
| 416.4 | A′ | 1.4596 | 0.769 | 0.0000 | 0.1254 |
| 418.9 | A′ | 1.7358 | 1.165 | 0.0000 | 0.1643 |
| 420.8 | A′ | 1.0055 | 1.222 | 0.0000 | 0.0968 |
| 421.2 | A″ | 0.3516 | 0.359 | -0.0099 | 0.0099 |
| 423.2 | A″ | 0.6344 | 0.881 | 0.0442 | 0.0442 |
| 426.3 | A′ | 1.2494 | 2.198 | 0.0000 | 0.2387 |
| 426.8 | A″ | 0.0882 | 0.684 | -0.0045 | 0.0045 |
| 431.5 | A″ | 0.4352 | 0.518 | -0.0039 | 0.0176 |
| 434.9 | A′ | 0.3802 | 0.962 | 0.0000 | 0.0269 |
| 443.2 | A″ | 0.2739 | 0.428 | 0.0085 | 0.0085 |
| 446.7 | A″ | 0.1586 | 0.166 | 0.0018 | 0.0018 |
| 455.5 | A″ | 0.0216 | 0.493 | -0.0004 | 0.0007 |
| 462.2 | A″ | 0.1968 | 0.938 | -0.0119 | 0.0119 |
| 464.4 | A″ | 0.0879 | 0.092 | 0.0000 | 0.0006 |
| 475.3 | A″ | 0.1099 | 0.894 | 0.0057 | 0.0057 |
| 475.8 | A′ | 0.0947 | 2.923 | 0.0000 | 0.0244 |
| 485.3 | A″ | 0.1536 | 0.682 | 0.0063 | 0.0063 |
| 486.2 | A′ | 0.2474 | 5.544 | 0.0000 | 0.0920 |
| 491.2 | A″ | 0.1019 | 0.830 | -0.0050 | 0.0050 |
| 492.0 | A′ | 0.2416 | 3.236 | 0.0000 | 0.0435 |
| 496.1 | A′ | 0.2537 | 3.676 | 0.0000 | 0.0565 |
| 504.5 | A′ | 0.0677 | 10.177 | 0.0000 | 0.0279 |
| 580.2 | A″ | 0.0463 | 0.302 | 0.0000 | 0.0006 |
| 585.0 | A″ | 0.1049 | 0.093 | -0.0001 | 0.0004 |
| 586.3 | A′ | 0.1286 | 0.182 | 0.0000 | 0.0006 |
| 601.0 | A″ | 0.0046 | 0.053 | 0.0000 | 0.0000 |
| 605.1 | A′ | 0.2710 | 0.143 | 0.0000 | 0.0013 |
| 615.2 | A′ | 0.0144 | 1.375 | 0.0000 | 0.0006 |
| 620.5 | A″ | 0.1848 | 0.722 | -0.0002 | 0.0052 |
| 635.0 | A″ | 0.0442 | 0.753 | -0.0012 | 0.0012 |
| 643.0 | A″ | 0.2424 | 0.186 | 0.0002 | 0.0016 |
| 654.6 | A′ | 0.4832 | 0.415 | 0.0000 | 0.0055 |
| 660.0 | A′ | 1.2488 | 0.489 | 0.0000 | 0.0154 |
| 664.3 | A′ | 1.5956 | 0.283 | 0.0000 | 0.0122 |
| 667.9 | A′ | 0.8366 | 1.148 | 0.0000 | 0.0366 |
| 675.0 | A″ | 0.9626 | 0.546 | 0.0165 | 0.0165 |
| 682.3 | A″ | 1.9533 | 0.440 | -0.0222 | 0.0222 |
| 682.9 | A′ | 1.3233 | 0.612 | 0.0000 | 0.0215 |
| 683.9 | A′ | 1.7218 | 0.330 | 0.0000 | 0.0171 |
| 689.4 | A″ | 0.8144 | 0.580 | -0.0142 | 0.0142 |
| 699.1 | A″ | 0.0592 | 0.180 | 0.0000 | 0.0003 |
| 707.6 | A′ | 0.5625 | 0.538 | 0.0000 | 0.0083 |
| 707.7 | A″ | 0.6812 | 0.772 | -0.0005 | 0.0156 |
| 719.8 | A′ | 0.9207 | 0.599 | 0.0000 | 0.0144 |
| 739.7 | A″ | 0.0595 | 0.132 | -0.0002 | 0.0002 |
| 739.8 | A′ | 0.1089 | 0.443 | 0.0000 | 0.0011 |
| 740.6 | A′ | 0.4016 | 0.367 | 0.0000 | 0.0039 |
| 774.5 | A′ | 0.1927 | 2.730 | 0.0000 | 0.0110 |
| 777.7 | A′ | 0.8199 | 0.582 | 0.0000 | 0.0149 |
| 792.1 | A″ | 0.0210 | 1.115 | 0.0001 | 0.0005 |
| 796.5 | A″ | 0.1773 | 2.031 | 0.0081 | 0.0081 |
| 799.9 | A″ | 0.0039 | 0.641 | -0.0001 | 0.0001 |
| 806.2 | A′ | 0.1159 | 2.985 | 0.0000 | 0.0082 |
| 806.2 | A″ | 0.0288 | 0.099 | 0.0000 | 0.0001 |
| 818.2 | A″ | 0.0068 | 1.757 | -0.0003 | 0.0003 |
| 820.2 | A′ | 0.1445 | 1.183 | 0.0000 | 0.0035 |
| 824.3 | A″ | 0.1929 | 1.145 | -0.0019 | 0.0044 |
| 833.9 | A′ | 0.0271 | 1.790 | 0.0000 | 0.0012 |

Together with the electrons' part, the tensor at zero strain is:

```
 0.705   0.000   1.689
-2.432   0.000   0.173
 2.609   0.000   3.783
 0.000   4.770   0.000
-0.353   0.000   1.107
 0.000   0.136   0.000
```

So r₄₂ is 0.855 from the electrons plus 3.915 from the ions, or 4.770 pm/V. The bound on d gives an error of 0.088, an error of 2.3 Å² in each atom's Raman slopes 2.552, the tests of the frequencies 0.022 and the error of ε∞ 0.055, which is 2.554 in quadrature. A slow field also strains the crystal, which adds a part that isn't included. The light's frequency is taken as zero.

The error bars are numerical, and rounded up. They leave out the functional's own error, which is usually the larger, and all effects of temperature.
